# Thermodynamic integration for F1-1: Sr2SnB12O21

Its self-consistent runs, the preliminary ones and those for corrections included. Energies and band edges depend on the cutoff and k-points, and different programs and functionals share no zero
| Program | Functional | Cutoff (eV) | Cell | Å³/atom | k-points | Energy (eV) | Pressure (GPa) | Largest force (eV/Å) |
| --- | --- | --- | --- | --- | --- | --- | --- | --- |
| VASP | r2scan+rvv10 | 600 | Sr2Sn1B12O21 | 8.417 | 19 | −369.57018 | 0.025 | 0.0201 |
| VASP | r2scan+rvv10 | 600 | Sr4Sn2B24O42 | 8.863 | 6 | −722.85433 | −0.724 | 7.7103 |
| VASP | r2scan+rvv10 | 600 | Sr4Sn2B24O42 | 14.905 | 6 | −689.04214 | −1.366 | 10.8485 |
| VASP | r2scan+rvv10 | 600 | Sr2Sn1B12O21 | 8.729 | 7 | −361.15509 | −0.525 | 8.0670 |
| VASP | r2scan+rvv10 | 600 | Sr4Sn2B24O42 | 8.572 | 6 | −733.25452 | −0.720 | 4.5775 |
| VASP | r2scan+rvv10 | 600 | Sr4Sn2B24O42 | 8.801 | 6 | −721.46826 | 0.045 | 6.6522 |
| VASP | r2scan+rvv10 | 600 | Sr2Sn1B12O21 | 8.599 | 7 | −362.39438 | 6.259 | 8.4259 |
| VASP | r2scan+rvv10 | 600 | Sr4Sn2B24O42 | 10.449 | 6 | −709.33880 | −4.434 | 9.0013 |
| VASP | r2scan+rvv10 | 600 | Sr4Sn2B24O42 | 9.153 | 6 | −722.67357 | −5.016 | 7.1730 |
| VASP | r2scan+rvv10 | 600 | Sr2Sn1B12O21 | 8.930 | 7 | −361.38788 | −6.696 | 5.5047 |
| VASP | r2scan+rvv10 | 600 | Sr4Sn2B24O42 | 8.848 | 6 | −724.57212 | −0.820 | 6.3229 |
| VASP | r2scan+rvv10 | 600 | Sr4Sn2B24O42 | 8.682 | 6 | −732.03023 | −2.239 | 3.9774 |
| VASP | r2scan+rvv10 | 600 | Sr2Sn1B12O21 | 8.785 | 7 | −363.90797 | 3.306 | 4.4603 |
| VASP | r2scan+rvv10 | 600 | Sr4Sn2B24O42 | 9.117 | 6 | −717.02585 | −1.508 | 7.5586 |
